# Phonons of CsAl3H12 in DFT: CsAl3HgH12

Calculated with VASP (r²SCAN+rVV10) and phonopy.

## The displacements

| Run | Atom | Displacement (Å) | Energy above the undisplaced cell (meV) | Restoring force over displacement (eV/Å²) | Electronic steps |
| --- | --- | --- | --- | --- | --- |
| 1 | H 1 | −0.0059 −0.0097 −0.0165 | −0.22 | 3.522 | 16 |
| 2 | H 1 | 0.0040 −0.0196 −0.0000 | −0.18 | 3.243 | 16 |
| 3 | H 1 | −0.0200 −0.0000 −0.0000 | 1.16 | 7.024 | 16 |
| 4 | H 5 | −0.0059 −0.0097 −0.0165 | 1.29 | 6.795 | 16 |
| 5 | H 5 | 0.0040 −0.0196 −0.0000 | 1.55 | 9.665 | 16 |
| 6 | H 5 | −0.0200 −0.0000 −0.0000 | 1.16 | 3.564 | 16 |
| 7 | H 9 | −0.0059 −0.0097 −0.0165 | 1.03 | 6.669 | 16 |
| 8 | H 9 | 0.0040 −0.0196 −0.0000 | 0.40 | 1.953 | 16 |
| 9 | H 9 | −0.0200 −0.0000 −0.0000 | 0.65 | 1.878 | 16 |
| 10 | H 13 | −0.0059 −0.0097 −0.0165 | 2.26 | 7.801 | 16 |
| 11 | H 13 | 0.0040 −0.0196 −0.0000 | −0.31 | 1.829 | 16 |
| 12 | H 13 | −0.0200 −0.0000 −0.0000 | 0.82 | 2.259 | 16 |
| 13 | H 17 | −0.0059 −0.0097 −0.0165 | 0.29 | 4.181 | 16 |
| 14 | H 17 | 0.0040 −0.0196 −0.0000 | 1.21 | 7.285 | 16 |
| 15 | H 17 | −0.0200 −0.0000 −0.0000 | 1.42 | 7.266 | 16 |
| 16 | H 21 | −0.0059 −0.0097 −0.0165 | 1.21 | 7.191 | 16 |
| 17 | H 21 | 0.0040 −0.0196 −0.0000 | 0.13 | 3.042 | 16 |
| 18 | H 21 | −0.0200 −0.0000 −0.0000 | 0.63 | 5.378 | 16 |
| 19 | H 25 | −0.0059 −0.0097 −0.0165 | 1.82 | 6.695 | 16 |
| 20 | H 25 | 0.0040 −0.0196 −0.0000 | 0.62 | 3.055 | 16 |
| 21 | H 25 | −0.0200 −0.0000 −0.0000 | 1.53 | 5.533 | 16 |
| 22 | H 29 | −0.0059 −0.0097 −0.0165 | 6.22 | 34.316 | 16 |
| 23 | H 29 | 0.0040 −0.0196 −0.0000 | 0.50 | 1.986 | 16 |
| 24 | H 29 | −0.0200 −0.0000 −0.0000 | 0.77 | 4.596 | 16 |
| 25 | H 33 | −0.0059 −0.0097 −0.0165 | 0.97 | 4.348 | 16 |
| 26 | H 33 | 0.0040 −0.0196 −0.0000 | 1.59 | 6.843 | 16 |
| 27 | H 33 | −0.0200 −0.0000 −0.0000 | 1.04 | 6.838 | 16 |
| 28 | H 37 | −0.0059 −0.0097 −0.0165 | 2.28 | 6.373 | 16 |
| 29 | H 37 | 0.0040 −0.0196 −0.0000 | 2.78 | 9.258 | 16 |
| 30 | H 37 | −0.0200 −0.0000 −0.0000 | 0.46 | 3.600 | 16 |
| 31 | H 41 | −0.0059 −0.0097 −0.0165 | 7.18 | 30.668 | 16 |
| 32 | H 41 | 0.0040 −0.0196 −0.0000 | 0.57 | 1.918 | 16 |
| 33 | H 41 | −0.0200 −0.0000 −0.0000 | 1.39 | 5.354 | 16 |
| 34 | H 45 | −0.0059 −0.0097 −0.0165 | 1.11 | 3.427 | 16 |
| 35 | H 45 | 0.0040 −0.0196 −0.0000 | 1.10 | 3.182 | 16 |
| 36 | H 45 | −0.0200 −0.0000 −0.0000 | 1.39 | 6.687 | 16 |
| 37 | Al 49 | −0.0059 −0.0097 −0.0165 | 3.94 | 19.096 | 16 |
| 38 | Al 49 | 0.0040 −0.0196 −0.0000 | 3.32 | 12.137 | 16 |
| 39 | Al 49 | −0.0200 −0.0000 −0.0000 | 3.37 | 12.715 | 16 |
| 40 | Al 53 | −0.0059 −0.0097 −0.0165 | 2.64 | 15.283 | 16 |
| 41 | Al 53 | 0.0040 −0.0196 −0.0000 | 1.98 | 13.953 | 16 |
| 42 | Al 53 | −0.0200 −0.0000 −0.0000 | 3.02 | 13.792 | 16 |
| 43 | Al 57 | −0.0059 −0.0097 −0.0165 | 3.15 | 18.611 | 16 |
| 44 | Al 57 | 0.0040 −0.0196 −0.0000 | 2.09 | 12.310 | 16 |
| 45 | Al 57 | −0.0200 −0.0000 −0.0000 | 1.94 | 12.566 | 16 |
| 46 | Cs 61 | −0.0059 −0.0097 −0.0165 | 0.20 | 1.975 | 16 |
| 47 | Cs 61 | 0.0040 −0.0196 −0.0000 | 1.31 | 1.617 | 16 |
| 48 | Cs 61 | −0.0200 −0.0000 −0.0000 | −0.52 | 2.022 | 16 |
| 49 | H 1 | 0.0059 0.0097 0.0165 | 1.63 | 3.521 | 16 |
| 50 | H 1 | −0.0040 0.0196 0.0000 | 1.47 | 3.241 | 16 |
| 51 | H 1 | 0.0200 0.0000 0.0000 | 1.62 | 6.862 | 16 |
| 52 | H 5 | 0.0059 0.0097 0.0165 | 1.36 | 6.431 | 16 |
| 53 | H 5 | −0.0040 0.0196 0.0000 | 2.34 | 9.788 | 16 |
| 54 | H 5 | 0.0200 0.0000 0.0000 | 0.26 | 3.537 | 16 |
| 55 | H 9 | 0.0059 0.0097 0.0165 | 1.70 | 6.986 | 16 |
| 56 | H 9 | −0.0040 0.0196 0.0000 | 0.38 | 1.943 | 16 |
| 57 | H 9 | 0.0200 0.0000 0.0000 | 0.11 | 1.899 | 16 |
| 58 | H 13 | 0.0059 0.0097 0.0165 | 0.79 | 7.454 | 16 |
| 59 | H 13 | −0.0040 0.0196 0.0000 | 1.05 | 1.829 | 16 |
| 60 | H 13 | 0.0200 0.0000 0.0000 | 0.08 | 2.240 | 16 |
| 61 | H 17 | 0.0059 0.0097 0.0165 | 1.38 | 4.177 | 16 |
| 62 | H 17 | −0.0040 0.0196 0.0000 | 1.64 | 6.932 | 16 |
| 63 | H 17 | 0.0200 0.0000 0.0000 | 1.45 | 7.069 | 16 |
| 64 | H 21 | 0.0059 0.0097 0.0165 | 1.63 | 7.043 | 16 |
| 65 | H 21 | −0.0040 0.0196 0.0000 | 1.09 | 3.034 | 16 |
| 66 | H 21 | 0.0200 0.0000 0.0000 | 1.56 | 5.592 | 16 |
| 67 | H 25 | 0.0059 0.0097 0.0165 | 0.88 | 6.819 | 16 |
| 68 | H 25 | −0.0040 0.0196 0.0000 | 0.61 | 3.061 | 16 |
| 69 | H 25 | 0.0200 0.0000 0.0000 | 0.64 | 5.326 | 16 |
| 70 | H 29 | 0.0059 0.0097 0.0165 | 6.72 | 30.447 | 16 |
| 71 | H 29 | −0.0040 0.0196 0.0000 | 0.39 | 2.485 | 16 |
| 72 | H 29 | 0.0200 0.0000 0.0000 | 1.20 | 5.248 | 16 |
| 73 | H 33 | 0.0059 0.0097 0.0165 | 0.76 | 4.341 | 16 |
| 74 | H 33 | −0.0040 0.0196 0.0000 | 1.22 | 7.197 | 16 |
| 75 | H 33 | 0.0200 0.0000 0.0000 | 1.73 | 7.019 | 16 |
| 76 | H 37 | 0.0059 0.0097 0.0165 | 0.34 | 6.708 | 16 |
| 77 | H 37 | −0.0040 0.0196 0.0000 | 0.89 | 9.112 | 16 |
| 78 | H 37 | 0.0200 0.0000 0.0000 | 0.98 | 3.621 | 16 |
| 79 | H 41 | 0.0059 0.0097 0.0165 | 5.84 | 34.523 | 16 |
| 80 | H 41 | −0.0040 0.0196 0.0000 | 0.10 | 1.457 | 16 |
| 81 | H 41 | 0.0200 0.0000 0.0000 | 0.63 | 4.702 | 16 |
| 82 | H 45 | 0.0059 0.0097 0.0165 | 0.27 | 3.444 | 16 |
| 83 | H 45 | −0.0040 0.0196 0.0000 | 0.17 | 3.185 | 16 |
| 84 | H 45 | 0.0200 0.0000 0.0000 | 1.32 | 6.855 | 16 |
| 85 | Al 49 | 0.0059 0.0097 0.0165 | 3.65 | 18.912 | 16 |
| 86 | Al 49 | −0.0040 0.0196 0.0000 | 1.52 | 12.087 | 16 |
| 87 | Al 49 | 0.0200 0.0000 0.0000 | 1.71 | 12.699 | 16 |
| 88 | Al 53 | 0.0059 0.0097 0.0165 | 3.48 | 15.315 | 16 |
| 89 | Al 53 | −0.0040 0.0196 0.0000 | 3.62 | 14.021 | 16 |
| 90 | Al 53 | 0.0200 0.0000 0.0000 | 2.50 | 13.802 | 16 |
| 91 | Al 57 | 0.0059 0.0097 0.0165 | 4.35 | 18.863 | 16 |
| 92 | Al 57 | −0.0040 0.0196 0.0000 | 2.84 | 12.352 | 16 |
| 93 | Al 57 | 0.0200 0.0000 0.0000 | 3.09 | 12.576 | 16 |
| 94 | Cs 61 | 0.0059 0.0097 0.0165 | 0.59 | 1.991 | 16 |
| 95 | Cs 61 | −0.0040 0.0196 0.0000 | −0.66 | 1.623 | 16 |
| 96 | Cs 61 | 0.0200 0.0000 0.0000 | 1.32 | 2.011 | 16 |

## The run that the report quotes

```
DAV:  10    -0.359117802402E+03   -0.35283E-04   -0.33800E-06   264   0.569E-03    0.921E-02
DAV:  11    -0.359117818425E+03   -0.16023E-04   -0.23173E-06   160   0.397E-03    0.576E-02
DAV:  12    -0.359117833181E+03   -0.14756E-04   -0.45806E-07   136   0.287E-03    0.302E-02
DAV:  13    -0.359117843357E+03   -0.10176E-04   -0.33690E-07   120   0.174E-03    0.123E-02
DAV:  14    -0.359117846115E+03   -0.27578E-05   -0.10956E-07   120   0.147E-03    0.773E-03
DAV:  15    -0.359117848799E+03   -0.26836E-05   -0.68986E-08   120   0.861E-04    0.248E-03
DAV:  16    -0.359117849795E+03   -0.99609E-06   -0.34029E-08   120   0.779E-04
   1 F= -.35911785E+03 E0= -.35911785E+03  d E =-.113527E-15
```

```
  FREE ENERGIE OF THE ION-ELECTRON SYSTEM (eV)
  ---------------------------------------------------
  free  energy   TOTEN  =      -359.11784979 eV

  energy  without entropy=     -359.11784979  energy(sigma->0) =     -359.11784979
 POSITION                                       TOTAL-FORCE (eV/Angst)
 -----------------------------------------------------------------------------------
     -6.30643     -9.57783     -0.80741        -0.012790     -0.044897     -0.024850
     -1.46096     -9.57587     -0.80560        -0.011389     -0.044442     -0.025186
     -4.86135     -4.84615     -0.79524        -0.012102     -0.044631     -0.024908
     -0.01587     -4.84419     -0.79343        -0.012098     -0.044637     -0.024995
     -8.72673     -2.59975     -0.86138         0.022559     -0.014854     -0.002071
     -3.88126     -2.59780     -0.85957         0.022774     -0.014994     -0.002105
     -5.32634     -7.32947     -0.87174         0.022201     -0.014165     -0.002020
     -0.48087     -7.32752     -0.86993         0.022829     -0.014696     -0.002045
     -8.95239    -11.52372     -4.56593         0.013716      0.003013     -0.025573
     -4.10691    -11.52177     -4.56412         0.015137      0.004551     -0.022718
     -7.50730     -6.79205     -4.55376         0.013557      0.003191     -0.025368
     -2.66183     -6.79009     -4.55195         0.013849      0.003531     -0.025954
     -9.12736    -10.42535     -6.93258         0.018569     -0.031126      0.054532
     -4.28189    -10.42339     -6.93076         0.018627     -0.031091      0.054257
     -7.68228     -5.69367     -6.92040         0.018811     -0.030716      0.055568
     -2.83681     -5.69171     -6.91859         0.018565     -0.031049      0.054605
     -7.31078     -4.45669     -0.92930        -0.000651     -0.012000     -0.024384
     -2.46530     -4.45473     -0.92749        -0.000464     -0.012139     -0.024391
     -3.91039     -9.18641     -0.93966        -0.000723     -0.011749     -0.024272
      0.93509     -9.18445     -0.93785        -0.000612     -0.011987     -0.024442
     -6.25043     -2.11243     -1.16494        -0.023459     -0.030113      0.012486
     -1.40495     -2.11047     -1.16313        -0.023148     -0.029584      0.012485
     -2.85004     -6.84215     -1.17530        -0.022642     -0.029211      0.012747
     -7.69551     -6.84410     -1.17711        -0.023250     -0.029576      0.012425
     -7.65967    -10.58155     -2.60365         0.021854      0.004820      0.017976
     -2.81420    -10.57960     -2.60184         0.022066      0.005107      0.018263
     -6.21459     -5.84988     -2.59148         0.021828      0.004987      0.018055
     -1.36911     -5.84792     -2.58967         0.021978      0.004937      0.017968
     -5.66312    -12.40270     -6.05918         0.245157      0.188146      0.598057
     -0.81764    -12.40074     -6.05737        -0.008823      0.002587     -0.029749
     -4.21803     -7.67102     -6.04701        -0.008749      0.002564     -0.029743
     -9.06351     -7.67298     -6.04882        -0.008772      0.002587     -0.029738
     -9.99409     -3.51419     -2.81091        -0.017373      0.006705      0.007304
     -5.14862     -3.51224     -2.80909        -0.016514      0.005988      0.007934
     -6.59370     -8.24391     -2.82127        -0.017432      0.006856      0.007213
     -1.74823     -8.24196     -2.81946        -0.017165      0.006847      0.007335
     -5.17292    -10.09379     -2.89220        -0.013459      0.045101      0.037537
     -0.32744    -10.09184     -2.89039        -0.013139      0.044776      0.037241
     -3.72783     -5.36212     -2.88003        -0.013126      0.044706      0.037296
     -8.57331     -5.36408     -2.88184        -0.013400      0.044885      0.037317
     -5.92912    -12.59717     -6.71047        -0.242094     -0.178588     -0.589699
     -1.08951    -12.60489     -6.72515         0.016965      0.013879      0.042527
     -4.48990     -7.87517     -6.71478         0.016916      0.013900      0.042519
     -9.33538     -7.87713     -6.71660         0.016909      0.013916      0.042511
     -7.60283     -3.13000     -2.97290         0.001939      0.024109      0.009710
     -2.75735     -3.12805     -2.97109         0.002391      0.024357      0.009802
     -4.20244     -7.85972     -2.98326         0.002597      0.024982      0.009465
     -9.04791     -7.86168     -2.98507         0.002306      0.024350      0.009800
     -9.67705     -1.13654     -0.82802         0.042495      0.055087     -0.036262
     -4.83157     -1.13459     -0.82620         0.040643      0.058143     -0.035524
     -6.27666     -5.86626     -0.83838         0.042348      0.054440     -0.036408
     -1.43118     -5.86431     -0.83657         0.041505      0.054658     -0.036728
     -8.64770     -3.97823     -1.86163         0.013045     -0.038725     -0.006692
     -3.80222     -3.97627     -1.85982         0.012115     -0.038771     -0.007230
     -5.24731     -8.70795     -1.87199         0.015066     -0.039785     -0.005408
     -0.40183     -8.70599     -1.87018         0.012370     -0.039265     -0.006773
     -6.19014     -2.10975     -2.90189        -0.028773     -0.024428     -0.014261
     -1.34467     -2.10779     -2.90008        -0.029575     -0.025004     -0.012511
     -2.78975     -6.83946     -2.91225        -0.029941     -0.025400     -0.011926
     -7.63523     -6.84142     -2.91406        -0.029237     -0.025444     -0.012718
     -6.72790     -9.64442     -5.48048        -0.046002      0.041620     -0.018848
     -1.88242     -9.64246     -5.47867        -0.046214      0.040989     -0.019383
     -5.28281     -4.91274     -5.46831        -0.045296      0.040877     -0.019219
    -10.12829     -4.91470     -5.47012        -0.045276      0.041871     -0.020831
 -----------------------------------------------------------------------------------
    total drift:                               -0.002218      0.001986      0.000978
```

## Frequencies at the wave vectors that the supercell holds, in THz

(0.500, 0.250, −0.250): 1.12 1.50 1.74 4.13 5.05 5.38 5.81 6.17 6.48 7.06 8.08 9.11 9.44 10.53 11.42 11.92 13.92 16.25 17.08 17.69 19.19 19.73 20.37 21.03 21.63 23.09 24.20 25.85 26.63 27.73 28.75 29.89 31.47 32.00 33.31 37.55 40.72 42.35 44.62 47.11 48.29 49.25 50.10 51.65 54.11 55.13 57.13 128.67

(0.000, 0.500, 0.500): 1.40 1.53 1.69 3.70 4.97 5.10 5.48 5.80 6.72 7.37 8.02 8.85 9.57 10.60 11.38 11.89 14.25 15.16 16.72 18.11 19.50 19.85 20.91 21.24 21.65 21.94 23.71 26.45 26.68 27.19 29.17 29.93 31.68 32.52 33.19 37.53 40.74 42.01 44.69 46.90 48.09 49.29 50.23 52.43 53.71 55.46 57.23 128.66

Further known sources of error: the form of the fit or interpolation; the mesh of k-points or wave vectors.
